# Local structure and the atoms' vibrations: Mg5Zn8Sn5O4F28, polymorph S6

The nominal charges in Mg5Zn8Sn5O4F28 are Mg +2, Zn +2, Sn +2, O -2 and F -1.

Local structure and the atoms' vibrations of polymorph S6: near contacts, from the learned potential's harmonic phonons
| Pair | Contacts in the primitive cell | Mean length (Å) | Static variance (Å²) | Thermal σ² at 20 K (Å²) | At 300 K | Range of lengths (Å) | Range of σ² at 300 K |
| --- | --- | --- | --- | --- | --- | --- | --- |
| Mg–O | 1 | 2.059 | 0.0000 | 0.0041 | 0.0061 | 2.059 to 2.059 | 0.0061 to 0.0061 |
| Zn–O | 7 | 1.991 | 0.0030 | 0.0031 | 0.0048 | 1.920 to 2.054 | 0.0034 to 0.0061 |
| Sn–O | 7 | 2.129 | 0.0024 | 0.0029 | 0.0046 | 2.065 to 2.217 | 0.0033 to 0.0067 |
| Mg–F | 29 | 1.992 | 0.0015 | 0.0041 | 0.0062 | 1.943 to 2.078 | 0.0048 to 0.0092 |
| Zn–F | 39 | 2.071 | 0.0110 | 0.0042 | 0.0098 | 1.912 to 2.338 | 0.0036 to 0.0318 |
| Sn–F | 13 | 2.330 | 0.0343 | 0.0050 | 0.0179 | 2.059 to 2.650 | 0.0034 to 0.0527 |

The atoms' vibrations in S6, where β is the reduced partition function ratio for a nominal isotope one unit heavier than the element's mean mass
| Element | Kinetic energy at 300 K (meV) | Mean force constant (N/m) | 1000 ln β per mass unit at 300 K | At 600 K |
| --- | --- | --- | --- | --- |
| O | 53.52 | 206 | 33.54 | 8.99 |
| F | 45.57 | 109 | 13.15 | 3.43 |
| Mg | 48.09 | 191 | 14.23 | 3.73 |
| Zn | 42.01 | 175 | 1.89 | 0.49 |
| Sn | 40.55 | 174 | 0.57 | 0.15 |

Limits and warnings
The motion is harmonic, so the peaks are symmetric. These values have no error bar of their own.
In S6 53% of the rms force at 600 K isn't harmonic, so its values at that temperature and above are rough.
For Sn in S6 44% of the rms force isn't harmonic at 300 K, so that element's motion is rough from there.
No separate long-range electric term is added to the phonons, so the splitting of longitudinal from transverse optical modes is missing at Γ and rough near it.

Wall time and hardware
The phonons, the pair distributions and the neutron spectra together, in the learned potential, for S6 (50 atoms in the cell): 118 s on one H100 and 20 CPU cores, both shared with up to five other calculations.
